# Thermal expansion and heat capacity: Sm4Au3Br11, polymorph S14

The nominal charges in Sm4Au3Br11 are Sm +2, Au +1 and Br -1.

Thermal expansion and heat capacity of polymorph S14, from harmonic phonons in the learned potential
| At 300 K | Value | Error bar | The bar covers |
| --- | --- | --- | --- |
| Volume expansion, first order (10⁻⁶/K) | 53.3 | ±10.5 | supercell, mesh and strain; the two theories |
| Volume expansion, quasi-harmonic over volume (10⁻⁶/K) | 63.7 | ±14.4 | the two theories; the fit's range |
| Grüneisen parameter, αBV/Cv | 0.76 | ±0.15 | supercell, mesh and strain; the two theories |
| Cp (J/(K mol of atoms)) | 25.24 | ±0.20 | supercell, mesh and strain; the expansion's bar |
| Vibrational entropy (J/(K mol of atoms)) | 46.21 | ±0.01 | supercell, mesh and strain |
| Static bulk modulus (GPa) | 19.9 | ±0.1 | supercell, mesh and strain |
| Bulk modulus, quasi-harmonic over volume (GPa) | 17.8 | ±1.4 | the fit's range |
| Cp (J/(g K)) | 0.219 | ±0.002 | supercell, mesh and strain; the expansion's bar |
| Debye temperature of the hot limit, from the mean square frequency (K) | 213 | not calculated | nothing |

Linear expansion of S14 at 300 K, to first order (10⁻⁶/K)
| Run | Along a | Along b | Along c | Least principal value | Middle | Greatest |
| --- | --- | --- | --- | --- | --- | --- |
| Main | −11.1 | −4.5 | 73.2 | −20.6 | 0.6 | 73.3 |
| Repeated with other settings | −10.2 | −4.1 | 71.5 | −19.9 | 1.1 | 71.6 |

Against temperature
| T (K) | Volume expansion, first order (10⁻⁶/K) | Volume expansion, quasi-harmonic over volume (10⁻⁶/K) | Cp, first order (J/(g K)) | Bulk modulus, quasi-harmonic over volume (GPa) |
| --- | --- | --- | --- | --- |
| 100 | 45.1 | 50.7 | 0.179 | 19.0 |
| 200 | 51.8 | 59.7 | 0.210 | 18.4 |
| 300 | 53.3 | 63.7 | 0.219 | 17.8 |
| 400 | 53.8 | 67.1 | 0.224 | 17.1 |

Sources of the error bar on the first-order volume expansion of S14, added in quadrature
| Source | Arithmetic | Change (10⁻⁶/K) |
| --- | --- | --- |
| supercell, mesh and strain | 52.74 − 53.27 | −0.53 |
| the two theories | 63.75 − 53.27 | 10.48 |

Limits and warnings
No bar covers anharmonicity beyond the quasi-harmonic level or the functional's error.
For these phonons DFT's structure of S14 was relaxed afresh in the learned potential, which changed it by −4.2% in volume and up to 0.34 Å in an atom's place. The phonons are those of the result, which can differ from the search's structure too.
The potential has no spins, so magnetic order, its heat capacity and its coupling to the lattice are left out.
In S14 46% of the rms force at 600 K isn't harmonic, so its values at that temperature and above are rough.
No separate long-range electric term is added to the phonons, so the splitting of longitudinal from transverse optical modes is missing at Γ and rough near it.
Values above room temperature assume that the phase survives. The electrons' heat capacity is left out.

Wall time and hardware
The relaxation and the phonons at rest, under strain and at each volume, with their tests, in the learned potential, for S14 (36 atoms in the cell): 53 s on one H100 and 20 CPU cores, both shared with up to five other calculations.


The route over volume fits a parabola to the phonons' free energy and entropy. On the same volumes, other polynomials give:
| T (K) | Fit | Volume expansion (10⁻⁶/K) | Bulk modulus (GPa) |
| --- | --- | --- | --- |
| 300 | Parabola, as above | 63.7 | 17.8 |
| 300 | Cubic | 76.3 | 15.0 |
| 300 | Quartic | 75.4 | 15.5 |
| 400 | Parabola, as above | 67.1 | 17.1 |
| 400 | Cubic | 112.3 | 11.3 |
| 400 | Quartic | 87.1 | 14.3 |
So these quasi-harmonic values hang on the fit's order, which no bar covers. The higher orders also follow the noise more, so they
  don't replace the parabola's.